# A swap for F1-1: CoRe6Au

Its self-consistent runs, the preliminary ones and those for corrections included. Energies and band edges depend on the cutoff and k-points, and different programs and functionals share no zero
| Program | Functional | Cutoff (eV) | Cell | Å³/atom | k-points | Energy (eV) | Pressure (GPa) | Largest force (eV/Å) |
| --- | --- | --- | --- | --- | --- | --- | --- | --- |
| Our DFT code | r2scan+rvv10 | 500 | Re12Co2Au2 | 14.180 | 16 | −167117.49804 | −0.388 | 0.0600 |
| Our DFT code | r2scan+rvv10 | 500 | Re12Co2Au2 | 14.167 | 42 | −167117.54725 | 0.014 | 0.0066 |
| Our DFT code | r2scan+rvv10 | 500 | Re12Co2Au2 | 14.167 | 80 | −167117.54060 | 0.052 | 0.0415 |
| Our DFT code | r2scan+rvv10 | 500 | Re48Co8Au8 | 14.167 | 10 | −668469.80895 | 0.058 | 0.0074 |
| Our DFT code | r2scan+rvv10 (spin) | 500 | Re48Co8Au8 | 14.167 | 10 | −668469.80895 | 0.058 | 0.0075 |
| Our DFT code | r2scan+rvv10 | 500 | Re48Co8Au8 | 14.167 | 10 | −668468.85721 | 0.615 | 0.0175 |
| Our DFT code | r2scan+rvv10 (spin) | 500 | Re48Co8Au8 | 14.167 | 10 | −668468.96072 | 0.856 | 0.3037 |
| Our DFT code | r2scan+rvv10 (spin) | 500 | Re48Co8Au8 | 14.167 | 10 | −668468.97413 | 0.920 | 0.0109 |
| Our DFT code | r2scan+rvv10 | 500 | Re12Co2Au2 | 14.167 | 28 | −167117.52155 | 0.092 | 0.0405 |
| Our DFT code | r2scan+rvv10 | 500 | Re12Co2Au2 | 14.167 | 48 | −167117.55096 |  |  |
| Our DFT code | r2scan+rvv10 | 500 | Re48Co8Au8 | 14.167 | 14 | −668468.65247 | 0.733 | 0.0191 |
| Our DFT code | r2scan+rvv10 (spin) | 500 | Re48Co8Au8 | 14.167 | 14 | −668468.96912 | 1.078 | 0.4078 |
| Our DFT code | r2scan+rvv10 (spin) | 500 | Re48Co8Au8 | 14.167 | 14 | −668468.99402 | 1.109 | 0.0217 |
| Our DFT code | r2scan+rvv10 | 500 | Re12Co2Au2 | 14.167 | 150 | −167117.54310 | 0.051 | 0.0246 |
| Our DFT code | r2scan+rvv10 | 500 | Re48Co8Au8 | 14.167 | 55 | −668469.89859 | 0.018 | 0.0362 |
| Our DFT code | r2scan+rvv10 | 500 | Re48Co8Au8 | 14.167 | 10 | −668470.08778 | 0.150 | 0.0222 |
